# A search for the first reaction for F3-1: K2AgPb3AuO6

Its self-consistent runs, the preliminary ones and those for corrections included. Energies and band edges depend on the cutoff and k-points, and different programs and functionals share no zero
| Program | Functional | Cutoff (eV) | Cell | Å³/atom | k-points | Energy (eV) | Pressure (GPa) | Largest force (eV/Å) |
| --- | --- | --- | --- | --- | --- | --- | --- | --- |
| VASP | r2scan+rvv10 (spin) | 500 | Ag1Au1 | 17.604 | 24 | −68.32530 |  | 0.0000 |
| VASP | r2scan+rvv10 | 600 | Ag1Au1 | 17.096 | 60 | −68.33997 | −0.061 | 0.0000 |
| VASP | r2scan+rvv10 (spin) | 500 | Ag1Au1 | 17.096 | 120 | −68.32110 |  | 0.0000 |
| VASP | r2scan+rvv10 | 500 | Ag1Au1 | 17.096 | 120 | −68.32110 |  | 0.0000 |
| VASP | r2scan+rvv10 | 600 | Ag1Au1 | 17.096 | 275 | −68.34628 | −0.111 | 0.0000 |
| VASP | r2scan+rvv10 (spin) | 500 | Pb2O2 | 21.230 | 15 | −127.69111 |  | 0.1246 |
| VASP | r2scan+rvv10 | 600 | Pb2O2 | 19.862 | 9 | −127.71699 | 0.053 | 0.0000 |
| VASP | r2scan+rvv10 | 600 | Pb2O2 | 19.862 | 39 | −127.71954 | 0.024 | 0.0107 |
| VASP | r2scan+rvv10 (spin) | 500 | K8Pb12O28 | 15.917 | 5 | −955.35296 |  | 0.1597 |
| VASP | r2scan+rvv10 | 600 | K8Pb12O28 | 15.473 | 4 | −955.46582 | 0.044 | 0.0145 |
| VASP | r2scan+rvv10 | 600 | K8Pb12O28 | 15.473 | 12 | −955.48476 | 0.047 | 0.0145 |
| VASP | r2scan+rvv10 (spin) | 500 | K4Pb4O8 | 17.769 | 14 | −323.57803 |  | 0.0906 |
| VASP | r2scan+rvv10 | 600 | K4Pb4O8 | 17.159 | 7 | −323.61507 | 0.102 | 0.0186 |
| VASP | r2scan+rvv10 | 600 | K4Pb4O8 | 17.159 | 42 | −323.62171 | 0.092 | 0.0214 |
| VASP | r2scan+rvv10 (spin) | 500 | F4 | 16.223 | 26 | −11.47967 |  | 0.2208 |
| VASP | r2scan+rvv10 | 600 | F4 | 12.837 | 18 | −11.53377 | −0.118 | 0.0324 |
| VASP | r2scan+rvv10 | 600 | F4 | 13.020 | 21 | −11.53536 | −0.011 | 0.0101 |
| VASP | r2scan+rvv10 | 600 | F4 | 13.020 | 105 | −11.53537 | −0.053 | 0.0097 |
| VASP | r2scan+rvv10 (spin) | 500 | Mg2F4 | 10.788 | 20 | −42.61829 |  | 0.0567 |
| VASP | r2scan+rvv10 | 600 | Mg2F4 | 10.663 | 16 | −42.62235 | −0.072 | 0.0026 |
| VASP | r2scan+rvv10 | 600 | Mg2F4 | 10.663 | 63 | −42.62247 | −0.070 | 0.0030 |
| VASP | r2scan+rvv10 (spin) | 500 | Mg2F4 | 10.794 | 15 | −42.63151 |  | 0.0286 |
| VASP | r2scan+rvv10 | 600 | Mg2F4 | 10.663 | 12 | −42.62252 | −0.068 | 0.0003 |
| VASP | r2scan+rvv10 | 600 | Mg2F4 | 10.663 | 42 | −42.62253 | −0.066 | 0.0005 |
| VASP | r2scan+rvv10 (spin) | 500 | Mg4F8 | 10.657 | 12 | −85.18951 |  | 0.0199 |
| VASP | r2scan+rvv10 | 600 | Mg4F8 | 10.514 | 12 | −85.16950 | −0.092 | 0.0021 |
| VASP | r2scan+rvv10 | 600 | Mg4F8 | 10.514 | 39 | −85.16970 | −0.090 | 0.0026 |
| VASP | r2scan+rvv10 (spin) | 500 | K1F1 | 18.802 | 10 | −16.90107 |  | 0.0000 |
| VASP | r2scan+rvv10 | 600 | K1F1 | 18.371 | 10 | −16.90203 | 0.036 | 0.0000 |
| VASP | r2scan+rvv10 | 600 | K1F1 | 18.371 | 29 | −16.90196 | 0.000 | 0.0000 |
| VASP | r2scan+rvv10 (spin) | 500 | Mg1O1 | 9.263 | 16 | −15.89598 |  | 0.0000 |
| VASP | r2scan+rvv10 | 600 | Mg1O1 | 9.173 | 16 | −15.89379 | 0.041 | 0.0000 |
| VASP | r2scan+rvv10 | 600 | Mg1O1 | 9.173 | 47 | −15.89402 | 0.042 | 0.0000 |
| VASP | r2scan+rvv10 (spin) | 500 | K2Mg1F4 | 14.661 | 12 | −55.70971 |  | 0.0227 |
| VASP | r2scan+rvv10 | 600 | K2Mg1F4 | 14.370 | 8 | −55.70894 | 0.051 | 0.0264 |
| VASP | r2scan+rvv10 | 600 | K2Mg1F4 | 14.370 | 30 | −55.70922 | 0.062 | 0.0263 |
| VASP | r2scan+rvv10 (spin) | 500 | Ag4Au3 | 17.611 | 16 | −224.06840 |  | 0.0350 |
| VASP | r2scan+rvv10 | 600 | Ag4Au3 | 17.110 | 21 | −223.78952 | 0.027 | 0.0051 |
| VASP | r2scan+rvv10 (spin) | 500 | Ag4Au3 | 17.110 | 47 | −223.76349 |  | 0.0639 |
| VASP | r2scan+rvv10 | 500 | Ag4Au3 | 17.110 | 47 | −223.76349 |  | 0.0588 |
| VASP | r2scan+rvv10 | 600 | Ag4Au3 | 17.110 | 83 | −223.83519 | −0.193 | 0.0642 |
| VASP | r2scan+rvv10 (spin) | 500 | Ag4Au6 | 17.627 | 8 | −371.96449 |  | 0.0350 |
| VASP | r2scan+rvv10 | 600 | Ag4Au6 | 17.082 | 12 | −372.35796 | 0.126 | 0.0029 |
| VASP | r2scan+rvv10 (spin) | 500 | Ag4Au6 | 17.082 | 28 | −372.26657 |  | 0.0187 |
| VASP | r2scan+rvv10 | 500 | Ag4Au6 | 17.082 | 28 | −372.26657 |  | 0.0211 |
| VASP | r2scan+rvv10 | 600 | Ag4Au6 | 17.082 | 44 | −372.32102 | 0.356 | 0.0327 |
| VASP | r2scan+rvv10 (spin) | 500 | Pb12O16 | 18.904 | 6 | −792.22585 |  | 0.1072 |
| VASP | r2scan+rvv10 | 600 | Pb12O16 | 18.153 | 5 | −792.31254 | 0.061 | 0.0243 |
| VASP | r2scan+rvv10 | 600 | Pb12O16 | 18.149 | 5 | −792.31401 | −0.006 | 0.0056 |
| VASP | r2scan+rvv10 | 600 | Pb12O16 | 18.149 | 16 | −792.32475 | −0.034 | 0.0062 |
| VASP | r2scan+rvv10 (spin) | 500 | K3Mg2F7 | 13.787 | 10 | −94.50779 |  | 0.0552 |
| VASP | r2scan+rvv10 | 600 | K3Mg2F7 | 13.552 | 6 | −94.49548 | −0.018 | 0.0027 |
| VASP | r2scan+rvv10 | 600 | K3Mg2F7 | 13.552 | 21 | −94.49532 | 0.045 | 0.0017 |
| VASP | r2scan+rvv10 (spin) | 500 | K4Pb8O14 | 18.241 | 7 | −592.04523 |  | 0.1855 |
| VASP | r2scan+rvv10 | 600 | K4Pb8O14 | 17.625 | 6 | −592.14181 | −0.008 | 0.0059 |
| VASP | r2scan+rvv10 | 600 | K4Pb8O14 | 17.625 | 28 | −592.14137 | −0.047 | 0.0096 |
| VASP | r2scan+rvv10 (spin) | 500 | Ag3Au2 | 17.605 | 18 | −155.34390 |  | 0.0613 |
| VASP | r2scan+rvv10 | 600 | Ag3Au2 | 17.059 | 32 | −155.49618 | −0.209 | 0.0020 |
| VASP | r2scan+rvv10 (spin) | 500 | Ag3Au2 | 17.059 | 82 | −155.42400 |  | 0.0416 |
| VASP | r2scan+rvv10 | 500 | Ag3Au2 | 17.059 | 82 | −155.42400 |  | 0.0441 |
| VASP | r2scan+rvv10 | 600 | Ag3Au2 | 17.059 | 171 | −155.47799 | 0.168 | 0.0396 |
| VASP | r2scan+rvv10 (spin) | 500 | Ag3Au4 | 17.640 | 16 | −254.74252 |  | 0.0457 |
| VASP | r2scan+rvv10 | 600 | Ag3Au4 | 17.136 | 21 | −254.45115 | −0.026 | 0.0044 |
| VASP | r2scan+rvv10 (spin) | 500 | Ag3Au4 | 17.136 | 47 | −254.42826 |  | 0.0563 |
| VASP | r2scan+rvv10 | 500 | Ag3Au4 | 17.136 | 47 | −254.42826 |  | 0.0562 |
| VASP | r2scan+rvv10 | 600 | Ag3Au4 | 17.136 | 83 | −254.48551 | −0.063 | 0.0377 |
| VASP | r2scan+rvv10 (spin) | 500 | K4Mg3F10 | 13.428 | 6 | −133.28538 |  | 0.0427 |
| VASP | r2scan+rvv10 | 600 | K4Mg3F10 | 13.212 | 6 | −133.27951 | −0.002 | 0.0030 |
| VASP | r2scan+rvv10 | 600 | K4Mg3F10 | 13.212 | 15 | −133.27895 | −0.004 | 0.0026 |
